# Excerpts of the magnetic runs: Y2Ti3Pb3H30 (part 2 of 2)

These runs are our DFT code's, and start from VASP's structure. Unless another functional is named they are based on r²SCAN, with a Hubbard U where the polymorph has one.

The nominal charges in Y2Ti3Pb3H30 are Y +3, Ti +4, Pb +4 and H -1.

Our DFT code, the lowest of the runs with spin–orbit coupling, polymorph S16. Fully relativistic potentials give this energy a zero of its own
Magnetization: |M| = 0.6706 μB,  M = (-0.6702, +0.0106, -0.0205) μB
E sigma→0 (E₀):  -51368.840690 eV

On the structure relaxed in HSE06+D4, polymorph S16 (38 atoms, P1, 11.644 Å³ an atom). The gaps are between the points of a coarse k-mesh, and so are upper limits
method and order          E (eV)        gap (eV)  net moment (μB)  moments (μB)
HSE06+D4, lowest order    -51417.47626  0.0       -0.33            Ti +0.17,+0.34,-0.60
HSE06+D4, parallel spins  -51417.47626  0.0       0.33             Ti -0.17,-0.34,+0.60
runs in which some moments turned over or changed size, to under a third, and which so ended in another state than they started in: the second row

The lowest order's own cell after that relaxation, and its moments over 0.3 μB, polymorph S16
a =   3.2462  -0.0073   0.0127  (Å; length 3.246)
b =  -0.0001   3.4046   0.0029  (Å; length 3.405)
c =   1.3156   1.4199  40.0395  (Å; length 40.086)
element  fractional position   moment (μB)
Ti       0.4383 0.9294 0.0366  +0.52
Ti       0.9553 0.4512 0.9861  -0.38

Starting structure, polymorph S21, as r²SCAN+rVV10 relaxed it
atoms  volume (Å³ an atom)
38     12.124

The state that goes on, after relaxation of the cell and atoms in r²SCAN+D4, polymorph S21
state    atoms  volume (Å³ an atom)  space group  E (eV)       gap (eV)  moments (μB)
start 1  38     12.272               P1           -51482.3447  0.0       Ti +0.22,-0.15,+0.36

The primitive cell to which the supercells and wavevectors below refer, and its spins, polymorph S21
a =   3.3325   0.0172  -0.0089  (Å; length 3.333)
b =   0.0189   3.4036   0.0026  (Å; length 3.404)
c =  -0.0695   1.6601  41.1158  (Å; length 41.149)
element  fractional position   moment (μB)
Ti       0.0728 0.3353 0.0858  +0.36


The order that is called the lowest from here on, polymorph S21
uu in 100/011/002

The lowest order after its own relaxation in r²SCAN+D4, polymorph S21. A supercell has its own k-mesh, so this energy doesn't compare with the primitive cell's
state         atoms  volume (Å³ an atom)  space group  E (eV)         gap (eV)  moments (μB)
lowest order  76     12.279               P1           -102964.67119  0.0       Ti +0.25,-0.31,+0.30,+0.25,-0.31,+0.30



Our DFT code, the lowest of the runs with spin–orbit coupling, polymorph S21. Fully relativistic potentials give this energy a zero of its own
Magnetization: |M| = 1.2584 μB,  M = (+0.8999, -0.0028, +0.8796) μB
E sigma→0 (E₀):  -102737.674371 eV

On the structure relaxed in HSE06+D4, polymorph S21 (76 atoms, P1, 11.975 Å³ an atom). The gaps are between the points of a coarse k-mesh, and so are upper limits
method and order          E (eV)         gap (eV)  net moment (μB)  moments (μB)
HSE06+D4, lowest order    -102834.76064  0.0       0.75             Ti +0.26,-0.43,+0.50,+0.26,-0.43,+0.50
HSE06+D4, parallel spins  -102834.76064  0.0       0.75             Ti +0.26,-0.43,+0.50,+0.26,-0.43,+0.50
runs in which some moments turned over or changed size, to under a third, and which so ended in another state than they started in: the second row

The lowest order's own cell after that relaxation, and its moments over 0.3 μB, polymorph S21
a =  -3.3318  -0.0715   0.0026  (Å; length 3.333)
b =   0.1490   6.7258  -0.0126  (Å; length 6.727)
c =   0.0394   1.8308 -40.6335  (Å; length 40.675)
element  fractional position   moment (μB)
Ti       0.4057 0.4663 0.8664  +0.32
Ti       0.4278 0.4514 0.9626  -0.47
Ti       0.4057 0.9663 0.8664  +0.32
Ti       0.4278 0.9514 0.9626  -0.47

Starting structure, polymorph S28, as r²SCAN+rVV10 relaxed it
atoms  volume (Å³ an atom)
38     13.003

The state that goes on, after relaxation of the cell and atoms in r²SCAN+D4, polymorph S28
state    atoms  volume (Å³ an atom)  space group  E (eV)        gap (eV)  moments (μB)
start 1  38     13.289               P1           -51482.15256  0.0       Ti +0.06,+0.16,+0.08

The lowest order after its own relaxation in r²SCAN+D4, polymorph S28
state         atoms  volume (Å³ an atom)  space group  E (eV)        gap (eV)  moments (μB)
lowest order  38     13.301               P1           -51482.15949  0.0       Ti -0.17,+0.31,+0.03



Our DFT code, the lowest of the runs with spin–orbit coupling, polymorph S28. Fully relativistic potentials give this energy a zero of its own
Magnetization: |M| = 0.2179 μB,  M = (-0.1534, -0.1547, +0.0055) μB
E sigma→0 (E₀):  -51368.733482 eV

On the structure relaxed in HSE06+D4, polymorph S28 (38 atoms, P1, 11.774 Å³ an atom). The gaps are between the points of a coarse k-mesh, and so are upper limits
method and order          E (eV)        gap (eV)  net moment (μB)  moments (μB)
HSE06+D4, lowest order    -51417.45836  0.0       0.17             Ti -0.70,+0.44,+0.43
HSE06+D4, parallel spins  -51417.44724  0.0       1.0              Ti +0.51,-0.51,+0.53
runs in which some moments turned over or changed size, to under a third, and which so ended in another state than they started in: the second row

The lowest order's own cell after that relaxation, and its moments over 0.3 μB, polymorph S28
a =   3.2780   0.0003   0.1167  (Å; length 3.280)
b =   0.0003   3.3894  -0.0223  (Å; length 3.389)
c =   1.5390  -1.8810  40.3379  (Å; length 40.411)
element  fractional position   moment (μB)
Ti       0.4397 0.1547 0.0653  -0.70
Ti       0.5551 0.0915 0.9651  +0.45
Ti       0.0097 0.6229 0.0149  +0.45

Starting structure, polymorph S4, as r²SCAN+rVV10 relaxed it
atoms  volume (Å³ an atom)
38     11.563

The state that goes on, after relaxation of the cell and atoms in r²SCAN+D4, polymorph S4
state    atoms  volume (Å³ an atom)  space group  E (eV)        gap (eV)  moments (μB)
start 1  38     11.892               P1           -51482.36353  0.0       Ti +0.27,-0.09,+0.30

The primitive cell to which the supercells and wavevectors below refer, and its spins, polymorph S4
a =   3.3026   0.0080   0.0077  (Å; length 3.303)
b =   0.0095   3.3893   0.0001  (Å; length 3.389)
c =   0.5707   1.2048  40.3730  (Å; length 40.395)
element  fractional position   moment (μB)
Ti       0.8392 0.4930 0.0149  +0.30


The order that is called the lowest from here on, polymorph S4
uu in 101/011/002

The lowest order after its own relaxation in r²SCAN+D4, polymorph S4. A supercell has its own k-mesh, so this energy doesn't compare with the primitive cell's
state         atoms  volume (Å³ an atom)  space group  E (eV)         gap (eV)  moments (μB)
lowest order  76     11.928               P1           -102964.94246  0.0       Ti +0.28,-0.24,+0.10,+0.28,-0.24,+0.14
runs in which some moments turned over or changed size, to under a third, and which so ended in another state than they started in: this one



Our DFT code, the lowest of the runs with spin–orbit coupling, polymorph S4. Fully relativistic potentials give this energy a zero of its own
Magnetization: |M| = 0.9882 μB,  M = (-0.0057, -0.0007, +0.9882) μB
E sigma→0 (E₀):  -102738.035550 eV

On the structure relaxed in HSE06+D4, polymorph S4 (76 atoms, P1, 11.664 Å³ an atom). The gaps are between the points of a coarse k-mesh, and so are upper limits
method and order          E (eV)         gap (eV)  net moment (μB)  moments (μB)
HSE06+D4, lowest order    -102835.22114  0.0       0.67             Ti +0.37,-0.54,+0.38,+0.37,-0.54,+0.44
HSE06+D4, parallel spins  -102835.22059  0.0       1.11             Ti +0.37,-0.54,+0.38,+0.37,-0.54,+0.44
runs in which some moments turned over or changed size, to under a third, and which so ended in another state than they started in: the second row

The lowest order's own cell after that relaxation, and its moments over 0.3 μB, polymorph S4. Some moments had turned over or changed size by the relaxation before it, so this isn't the order that the runs started in
a =  -3.2873   3.3631   0.0406  (Å; length 4.703)
b =  -3.2910  -3.3643   0.0333  (Å; length 4.706)
c =   0.0160  -2.1264  40.0579  (Å; length 40.114)
element  fractional position   moment (μB)
Ti       0.8289 0.7846 0.0628  +0.37
Ti       0.8024 0.8256 0.9658  -0.54
Ti       0.3171 0.8028 0.0158  +0.38
Ti       0.3300 0.2840 0.0628  +0.37
Ti       0.3026 0.3256 0.9657  -0.54
Ti       0.8175 0.3031 0.0153  +0.44

Starting structure, polymorph S6, as r²SCAN+rVV10 relaxed it
atoms  volume (Å³ an atom)
38     11.764

The state that goes on, after relaxation of the cell and atoms in r²SCAN+D4, polymorph S6
state    atoms  volume (Å³ an atom)  space group  E (eV)        gap (eV)  moments (μB)
start 1  38     11.839               P1           -51482.36188  0.0       Ti +0.23,-0.08,+0.30

The primitive cell to which the supercells and wavevectors below refer, and its spins, polymorph S6
a =   3.3070   0.0049   0.0036  (Å; length 3.307)
b =   0.0054   3.3936  -0.0005  (Å; length 3.394)
c =   0.4676   1.4508  40.0888  (Å; length 40.118)
element  fractional position   moment (μB)
Ti       0.8623 0.5408 0.0150  +0.30


The order that is called the lowest from here on, polymorph S6
uu in 100/011/002
It lies 0.001 meV a primitive cell above uu in 101/011/002, and is taken because a near-tie goes to the earlier supercell in a fixed list, and to parallel spins.

The lowest order after its own relaxation in r²SCAN+D4, polymorph S6. A supercell has its own k-mesh, so this energy doesn't compare with the primitive cell's
state         atoms  volume (Å³ an atom)  space group  E (eV)         gap (eV)  moments (μB)
lowest order  76     11.853               P1           -102964.72976  0.0       Ti +0.26,-0.29,+0.27,+0.26,-0.29,+0.27



Our DFT code, the lowest of the runs with spin–orbit coupling, polymorph S6. Fully relativistic potentials give this energy a zero of its own
Magnetization: |M| = 1.1417 μB,  M = (+0.0137, -1.1416, +0.0135) μB
E sigma→0 (E₀):  -102737.707141 eV

On the structure relaxed in HSE06+D4, polymorph S6 (76 atoms, P1, 11.631 Å³ an atom). The gaps are between the points of a coarse k-mesh, and so are upper limits
method and order          E (eV)         gap (eV)  net moment (μB)  moments (μB)
HSE06+D4, lowest order    -102835.10847  0.0       1.75             Ti +0.42,-0.50,+0.46,+0.42,-0.50,+0.46
HSE06+D4, parallel spins  -102835.10847  0.0       1.75             Ti +0.42,-0.50,+0.46,+0.42,-0.50,+0.46
runs in which some moments turned over or changed size, to under a third, and which so ended in another state than they started in: the second row

The lowest order's own cell after that relaxation, and its moments over 0.3 μB, polymorph S6
a =  -3.3020  -0.0005   0.0009  (Å; length 3.302)
b =   0.0018   6.7447  -0.0017  (Å; length 6.745)
c =  -0.4110   1.9357 -39.6910  (Å; length 39.740)
element  fractional position   moment (μB)
Ti       0.6337 0.0409 0.9365  +0.42
Ti       0.6327 0.5125 0.0347  -0.49
Ti       0.1375 0.2773 0.9839  +0.46
Ti       0.6337 0.5409 0.9365  +0.42
Ti       0.6327 0.0125 0.0347  -0.49
Ti       0.1375 0.7773 0.9839  +0.46

Starting structure, polymorph S7, as r²SCAN+rVV10 relaxed it
atoms  volume (Å³ an atom)
38     11.702

The state that goes on, after relaxation of the cell and atoms in r²SCAN+D4, polymorph S7
state    atoms  volume (Å³ an atom)  space group  E (eV)        gap (eV)  moments (μB)
start 1  38     11.796               P1           -51482.36285  0.0       Ti +0.29,-0.10,+0.31

The primitive cell to which the supercells and wavevectors below refer, and its spins, polymorph S7
a =   3.3023  -0.0032  -0.0245  (Å; length 3.302)
b =   0.0006   3.3842   0.0585  (Å; length 3.385)
c =  -0.1305  -1.9193  40.0778  (Å; length 40.124)
element  fractional position   moment (μB)
Ti       0.0814 0.5474 0.9874  +0.31


The order that is called the lowest from here on, polymorph S7
uu in 100/011/002

The lowest order after its own relaxation in r²SCAN+D4, polymorph S7. A supercell has its own k-mesh, so this energy doesn't compare with the primitive cell's
state         atoms  volume (Å³ an atom)  space group  E (eV)         gap (eV)  moments (μB)
lowest order  76     11.807               P1           -102964.73204  0.0       Ti +0.32,-0.30,+0.26,+0.32,-0.30,+0.26



Our DFT code, the lowest of the runs with spin–orbit coupling, polymorph S7. Fully relativistic potentials give this energy a zero of its own
Magnetization: |M| = 1.4242 μB,  M = (+0.4103, +1.2612, +0.5190) μB
E sigma→0 (E₀):  -102737.737541 eV

On the structure relaxed in HSE06+D4, polymorph S7 (76 atoms, P1, 11.611 Å³ an atom). The gaps are between the points of a coarse k-mesh, and so are upper limits
method and order          E (eV)         gap (eV)  net moment (μB)  moments (μB)
HSE06+D4, lowest order    -102835.07584  0.0       2.25             Ti +0.46,-0.48,+0.45,+0.46,-0.48,+0.45
HSE06+D4, parallel spins  -102835.07584  0.0       2.25             Ti +0.46,-0.48,+0.45,+0.46,-0.48,+0.45
runs in which some moments turned over or changed size, to under a third, and which so ended in another state than they started in: the second row

The lowest order's own cell after that relaxation, and its moments over 0.3 μB, polymorph S7
a =  -3.3113   0.0049   0.0363  (Å; length 3.312)
b =  -0.0025   6.7369   0.1312  (Å; length 6.738)
c =   0.2792  -1.5526 -39.5885  (Å; length 39.620)
element  fractional position   moment (μB)
Ti       0.4224 0.5374 0.0615  +0.45
Ti       0.4231 0.0163 0.9635  -0.53
Ti       0.9194 0.7810 0.0140  +0.34
Ti       0.4224 0.0374 0.0615  +0.45
Ti       0.4231 0.5163 0.9635  -0.53
Ti       0.9194 0.2810 0.0140  +0.34

Starting structure, polymorph S8, as r²SCAN+rVV10 relaxed it
atoms  volume (Å³ an atom)
38     11.788

The state that goes on, after relaxation of the cell and atoms in r²SCAN+D4, polymorph S8
state    atoms  volume (Å³ an atom)  space group  E (eV)        gap (eV)  moments (μB)
start 1  38     11.872               P1           -51482.36442  0.0       Ti +0.26,-0.29,+0.25

The lowest order after its own relaxation in r²SCAN+D4, polymorph S8
state         atoms  volume (Å³ an atom)  space group  E (eV)        gap (eV)  moments (μB)
lowest order  38     11.872               P1           -51482.36442  0.0       Ti +0.26,-0.29,+0.25


Our DFT code, the lowest of the runs with spin–orbit coupling, polymorph S8. Fully relativistic potentials give this energy a zero of its own
Magnetization: |M| = 0.5264 μB,  M = (-0.0052, +0.5263, -0.0059) μB
E sigma→0 (E₀):  -51368.853100 eV

On the structure relaxed in HSE06+D4, polymorph S8 (38 atoms, P1, 11.615 Å³ an atom). The gaps are between the points of a coarse k-mesh, and so are upper limits
method and order          E (eV)        gap (eV)  net moment (μB)  moments (μB)
HSE06+D4, lowest order    -51417.50133  0.0       0.67             Ti +0.42,-0.61,+0.54
HSE06+D4, parallel spins  -51417.50133  0.0       0.67             Ti +0.42,-0.61,+0.54
runs in which some moments turned over or changed size, to under a third, and which so ended in another state than they started in: the second row

The lowest order's own cell after that relaxation, and its moments over 0.3 μB, polymorph S8
a =   3.2826   0.0021   0.0017  (Å; length 3.283)
b =   0.0003   3.3985   0.0060  (Å; length 3.398)
c =  -0.4466  -1.1728  39.5631  (Å; length 39.583)
element  fractional position   moment (μB)
Ti       0.6352 0.0018 0.0646  +0.43
Ti       0.6217 0.9693 0.9653  -0.54
Ti       0.1288 0.4859 0.0165  +0.54
